# Carrier masses and polarons: NaZn2AsSe, polymorph F2-1

The nominal charges in NaZn2AsSe are Na +1, Zn +2, As -3 and Se -2.

Band edges (VASP, r²SCAN without spin–orbit coupling; interpolated by BoltzTraP2)
| State | Share that it stands for at 300 K | k-points | Valence top (eV) | Conduction bottom (eV) | Gap (eV) | Fit's miss at held-out points (meV) |
| --- | --- | --- | --- | --- | --- | --- |
| F2-1 | 1.00 | 161 | 3.147 | 3.902 | 0.756 | 8.5 |

Effective masses at 300 K and a net doping of 10¹⁷ per cm³, in mₑ (BoltzTraP2; the conductivity mass is the harmonic mean of three perpendicular axes; k and [u v w], a lattice direction within 8°, refer to the cell that was run, which may be oblique and unlike the conventional one, and directions in round brackets are Cartesian in its frame; ± is the largest change with a tenth of the k-points left out)
| State | Carriers | Edge's character in the run that relaxed the cell | Edge at k | Valleys there, with spin | Band's width (eV) | Conductivity mass | Lightest | Heaviest | Density-of-states mass |
| --- | --- | --- | --- | --- | --- | --- | --- | --- | --- |
| F2-1 | holes | As p 68%, Zn p 14%, Zn d 14% | (0, 0, 0) | 2 | 1.60 | 0.55 ± 0.12 | 0.36 along [−1 2 0] | over 30 along [0 0 1] | 0.75 |
| F2-1 | electrons | Zn s 47%, Se s 30% | (0, 0, 0) | 2 | 1.55 | 0.218 ± 0.003 | 0.16 along [1 0 0] | 0.72 along [0 0 1] | 0.20 |

Polarons at 300 K (Feynman's model, with the calculated permittivities and phonons; 1/ε∞ − 1/ε₀ is worked out along x, y and z and then averaged, so it can differ from what other averages of the same tensors give; α goes as the root of the mass, here the conductivity mass above; no binding or mobility where the radius is under 5 Å)
| State | Carriers | Mass (mₑ) | 1/ε∞ − 1/ε₀ | Phonon (meV) | Coupling α | Binding at 0 K (meV) | Radius (Å) | Mobility (cm²/(V s)) |
| --- | --- | --- | --- | --- | --- | --- | --- | --- |
| F2-1 | holes | 0.547 | 0.0654 | 22.9 | 1.18 | 27 | 23 | 49 |
| F2-1 | electrons | 0.218 | 0.0654 | 22.9 | 0.74 | 17 | 47 | 210 |

The undoped crystal, with the gap for atoms at rest widened by 0.72 eV, as the dielectric-dependent hybrid of r²SCAN widens it
| State | T (K) | Gap (eV) | N_c (per cm³) | N_v (per cm³) | Carriers of each kind (per cm³) |
| --- | --- | --- | --- | --- | --- |
| F2-1 | 300 | 1.47 | 2.2×10¹⁸ | 1.6×10¹⁹ | 2.6×10⁶ |
| F2-1 | 600 | 1.47 | 6.1×10¹⁸ | 3.8×10¹⁹ | 1.0×10¹³ |
| F2-1 | 900 | 1.47 | 1.2×10¹⁹ | 7.1×10¹⁹ | 2.2×10¹⁵ |

Dopants as hydrogen atoms in a round band (no level where the radius is under 5 Å), and the doped crystal at 300 K with one time between collisions (none for a conductivity mass over 3, and no Hall factor across an axis with such a mass)
| State | Carriers | Dopant's binding (meV) | Its radius (Å) | Mean plasma energy, screened by ε∞, at 10²⁰ per cm³ (eV) | Hall factor at 10¹⁷, for a field along the lightest, middle and heaviest axes |
| --- | --- | --- | --- | --- | --- |
| F2-1 | holes | 42 | 13 | 0.17 | none, none, 1.97 |
| F2-1 | electrons | 17 | 32 | 0.25 | 1.05, 1.05, 1.00 |

No mobility from the Boltzmann equation
For holes and electrons: It would need the elastic constants of this cell from DFT.

Wall time and hardware
VASP, r²SCAN, the density and the bands at 161 k-points, with their fit; 30 atoms; 2342 s on 60 CPUs (Intel Xeon)
VASP, r²SCAN, one strained cell; 30 atoms; 1488 s on 16 CPUs (AMD EPYC)
BoltzTraP2, four fits of the bands with their transport sums; 30 atoms; 31 s on 4 CPUs (AMD EPYC)
BoltzTraP2, one fit with the sums for the Hall factor; 30 atoms; 10 s on 16 CPUs (Intel Xeon)
PET-MAD, the atoms' shifts under six strains; 30 atoms; 57 s on 4 CPUs (AMD EPYC)
